# Self-consistent phonons for S2: RbXeF3

Its self-consistent runs, the preliminary ones and those for corrections included. Energies and band edges depend on the cutoff and k-points, and different programs and functionals share no zero. A gap that is reported also takes in k-points off these meshes
| Program | Functional | Cutoff (eV) | Cell | Å³/atom | k-points | Energy (eV) | Band edges on its mesh (eV) | Pressure (GPa) | Largest force (eV/Å) |
| --- | --- | --- | --- | --- | --- | --- | --- | --- | --- |
| Our DFT code | r2scan+rvv10 | 500 | Rb4Xe4F12 | 20.596 | 12 | −44460.21291 | 2.6514 4.4691 | −0.226 | 0.0753 |
| Our DFT code | r2scan+rvv10 | 500 | Rb4Xe4F12 | 20.529 | 12 | −44460.21457 | 2.6886 4.5331 | −0.001 | 0.0013 |
| Our DFT code | r2scan+rvv10 | 500 | Rb4Xe4F12 | 20.529 | 27 | −44460.21471 | 2.6886 4.5272 | −0.002 | 0.0013 |
| Our DFT code | r2scan+rvv10 | 500 | Rb4Xe4F12 | 20.529 | 8 | −44460.21474 | 2.6558 4.5384 | −0.002 | 0.0013 |
| Our DFT code | r2scan+rvv10 | 500 | Rb8Xe8F24 | 21.578 | 4 | −88918.25173 | 2.5696 3.4894 | −0.859 | 1.6196 |
| Our DFT code | r2scan+rvv10 | 500 | Rb8Xe8F24 | 21.578 | 4 | −88918.76969 | 2.2430 3.9695 | −0.011 | 1.9721 |
| Our DFT code | r2scan+rvv10 | 500 | Rb8Xe8F24 | 21.578 | 4 | −88918.13872 | 2.5321 3.5005 | 0.451 | 2.7120 |
| Our DFT code | r2scan+rvv10 | 500 | Rb8Xe8F24 | 21.578 | 4 | −88918.75691 | 2.4459 3.8692 | −0.715 | 1.5517 |
| Our DFT code | r2scan+rvv10 | 500 | Rb8Xe8F24 | 21.578 | 4 | −88918.76104 | 2.1238 3.7557 | −0.805 | 1.9537 |
| Our DFT code | r2scan+rvv10 | 500 | Rb8Xe8F24 | 21.578 | 4 | −88918.46366 | 2.1965 4.0613 | −0.324 | 1.7384 |
| Our DFT code | r2scan+rvv10 | 500 | Rb8Xe8F24 | 21.578 | 4 | −88918.51920 | 2.4563 4.1565 | 0.331 | 3.9211 |
| Our DFT code | r2scan+rvv10 | 500 | Rb8Xe8F24 | 21.578 | 4 | −88918.63574 | 2.1927 4.0028 | 0.221 | 2.2817 |
| Our DFT code | r2scan+rvv10 | 500 | Rb8Xe8F24 | 21.578 | 4 | −88918.25496 | 2.4245 3.6788 | −0.605 | 1.8437 |
| Our DFT code | r2scan+rvv10 | 500 | Rb8Xe8F24 | 21.578 | 4 | −88918.80673 | 2.3981 3.8781 | −0.580 | 1.8741 |
| Our DFT code | r2scan+rvv10 | 500 | Rb8Xe8F24 | 21.578 | 4 | −88918.58698 | 2.5656 3.7565 | −0.310 | 1.5042 |
| Our DFT code | r2scan+rvv10 | 500 | Rb8Xe8F24 | 21.578 | 4 | −88919.07219 | 2.4507 4.0288 | −0.157 | 1.9743 |
| Our DFT code | r2scan+rvv10 | 500 | Rb8Xe8F24 | 21.578 | 4 | −88918.81120 | 2.3788 4.0064 | 0.008 | 1.6964 |
| Our DFT code | r2scan+rvv10 | 500 | Rb8Xe8F24 | 21.578 | 4 | −88918.36062 | 2.3736 3.6490 | −0.596 | 2.2380 |
